# A search under pressure: K3CrB2O6

DFT here is VASP in r²SCAN+rVV10.

S1 at 5 GPa, as DFT relaxed it:
Cc; a 5.964, b 16.788, c 6.512, α 90.0, β 114.3, γ 90.0
K 4a 0.200 0.176 0.474
K 4a 0.570 0.033 0.570
K 4a 0.680 0.144 0.135
Cr 4a 0.071 0.130 0.884
B 4a 0.630 0.481 0.628
B 4a 0.209 0.261 0.026
O 4a 0.301 0.080 0.169
O 4a 0.899 0.040 0.971
O 4a 0.201 0.054 0.724
O 4a 0.527 0.280 0.560
O 4a 0.792 0.281 0.385
O 4a 0.290 0.335 0.103
K has 6 or 7 O at 2.51–2.89 Å; Cr has 6 O at 1.97–2.03 Å; B has 3 O at 1.35–1.39 Å.

VASP's OSZICAR for S1 at 5 GPa, and the stress from its OUTCAR, to which the script adds a correction for the finite basis (the Pulay stress):
       N       E                     dE             d eps       ncg     rms          rms(c)
DAV:   1     0.383761791606E+04    0.38376E+04   -0.75466E+04 14528   0.185E+03
DAV:   2     0.518693993843E+03   -0.33189E+04   -0.31867E+04 21408   0.992E+02
DAV:   3    -0.227401954403E+03   -0.74610E+03   -0.70210E+03 26864   0.463E+02
DAV:   4    -0.327660640556E+03   -0.10026E+03   -0.97664E+02 26880   0.183E+02
DAV:   5    -0.336563089291E+03   -0.89024E+01   -0.85334E+01 26880   0.672E+01
DAV:   6    -0.337892600948E+03   -0.13295E+01   -0.12736E+01 26872   0.209E+01    0.553E+01
DAV:   7    -0.238288932045E+03    0.99604E+02   -0.20621E+02 25400   0.864E+01    0.254E+01
DAV:   8    -0.238804792969E+03   -0.51586E+00   -0.16534E+01 25488   0.315E+01    0.193E+01
DAV:   9    -0.237429703615E+03    0.13751E+01   -0.78789E+00 25232   0.211E+01    0.118E+01
DAV:  10    -0.237391817805E+03    0.37886E-01   -0.21566E+00 25632   0.818E+00    0.600E+00
DAV:  11    -0.237438460759E+03   -0.46643E-01   -0.26618E-01 25944   0.436E+00    0.222E+00
DAV:  12    -0.237465099579E+03   -0.26639E-01   -0.38971E-02 25576   0.226E+00    0.105E+00
DAV:  13    -0.237469124360E+03   -0.40248E-02   -0.19097E-02 24984   0.120E+00    0.645E-01
DAV:  14    -0.237473428342E+03   -0.43040E-02   -0.71120E-03 24032   0.552E-01    0.195E-01
DAV:  15    -0.237473561695E+03   -0.13335E-03   -0.15765E-03 24824   0.472E-01    0.635E-02
DAV:  16    -0.237473585429E+03   -0.23734E-04   -0.26283E-04 25624   0.148E-01    0.514E-02
DAV:  17    -0.237473601462E+03   -0.16034E-04   -0.43837E-05 16912   0.925E-02    0.240E-02
DAV:  18    -0.237473615802E+03   -0.14340E-04   -0.40843E-05 15648   0.499E-02    0.137E-02
DAV:  19    -0.237473617600E+03   -0.17980E-05   -0.60151E-06 11712   0.392E-02
   1 F= -.23747362E+03 E0= -.23747362E+03  d E =-.792864E-11  mag=     6.0002
  in kB      46.27010    46.31407    45.48816    -0.00000    -0.00000     0.00973
  external pressure =       46.02 kB  Pullay stress =        0.00 kB

S3 at 5 GPa, as DFT relaxed it:
Fdd2; a 5.770, b 17.358, c 12.025, α 90.0, β 90.0, γ 90.0
K 8a 0.500 0.000 0.879
K 16b 0.346 0.425 0.717
Cr 8a 0.500 0.000 0.543
B 16b 0.822 0.368 0.698
O 16b 0.386 0.430 0.927
O 16b 0.235 0.415 0.516
O 16b 0.831 0.442 0.662
K has 6 O at 2.50–2.97 Å; Cr has 6 O at 1.96–2.02 Å; B has 3 O at 1.35–1.38 Å.

VASP's OSZICAR for S3 at 5 GPa, and the stress from its OUTCAR, to which the script adds a correction for the finite basis (the Pulay stress):
       N       E                     dE             d eps       ncg     rms          rms(c)
DAV:   1     0.381866458478E+04    0.38187E+04   -0.74414E+04 14640   0.188E+03
DAV:   2     0.521043561371E+03   -0.32976E+04   -0.31645E+04 21352   0.986E+02
DAV:   3    -0.226143710672E+03   -0.74719E+03   -0.70158E+03 26864   0.457E+02
DAV:   4    -0.328202357300E+03   -0.10206E+03   -0.99347E+02 26880   0.182E+02
DAV:   5    -0.337435350172E+03   -0.92330E+01   -0.88749E+01 26880   0.678E+01
DAV:   6    -0.338831145521E+03   -0.13958E+01   -0.13385E+01 26880   0.210E+01    0.566E+01
DAV:   7    -0.238313228596E+03    0.10052E+03   -0.22123E+02 25520   0.857E+01    0.259E+01
DAV:   8    -0.238892888532E+03   -0.57966E+00   -0.16417E+01 25688   0.340E+01    0.196E+01
DAV:   9    -0.237392511080E+03    0.15004E+01   -0.86548E+00 25176   0.228E+01    0.116E+01
DAV:  10    -0.237379803865E+03    0.12707E-01   -0.19206E+00 25824   0.753E+00    0.603E+00
DAV:  11    -0.237414061993E+03   -0.34258E-01   -0.25389E-01 25816   0.420E+00    0.241E+00
DAV:  12    -0.237446388018E+03   -0.32326E-01   -0.40858E-02 25848   0.240E+00    0.105E+00
DAV:  13    -0.237449604123E+03   -0.32161E-02   -0.18104E-02 24776   0.115E+00    0.697E-01
DAV:  14    -0.237454678898E+03   -0.50748E-02   -0.10162E-02 24096   0.647E-01    0.198E-01
DAV:  15    -0.237454538475E+03    0.14042E-03   -0.22129E-03 24816   0.494E-01    0.619E-02
DAV:  16    -0.237454596981E+03   -0.58506E-04   -0.24019E-04 25912   0.120E-01    0.499E-02
DAV:  17    -0.237454615102E+03   -0.18121E-04   -0.81168E-05 21736   0.741E-02    0.316E-02
DAV:  18    -0.237454623644E+03   -0.85423E-05   -0.17341E-05 12520   0.466E-02    0.142E-02
DAV:  19    -0.237454627892E+03   -0.42486E-05   -0.16899E-05 12776   0.472E-02
   1 F= -.23745463E+03 E0= -.23745463E+03  d E =-.157426E-25  mag=     6.0003
  in kB      46.08986    46.74115    46.44040    -0.00000    -0.00000     0.00000
  external pressure =       46.42 kB  Pullay stress =        0.00 kB

S26 at 5 GPa, as DFT relaxed it:
P21/c; a 10.380, b 8.772, c 6.403, α 90.0, β 90.1, γ 90.0
K 4e 0.168 0.534 0.500
K 4e 0.293 0.657 0.890
K 4e 0.288 0.172 0.617
Cr 2b 0.500 0.000 0.000
Cr 2c 0.000 0.000 0.500
B 4e 0.496 0.653 0.208
B 4e 0.017 0.268 0.809
O 4e 0.035 0.122 0.749
O 4e 0.495 0.788 0.109
O 4e 0.608 0.578 0.270
O 4e 0.118 0.369 0.832
O 4e 0.615 0.078 0.227
O 4e 0.101 0.826 0.630
K has 7 or 8 O at 2.51–2.99 Å; Cr has 6 O at 1.96–2.03 Å; B has 3 O at 1.34–1.39 Å.

VASP's OSZICAR for S26 at 5 GPa, and the stress from its OUTCAR, to which the script adds a correction for the finite basis (the Pulay stress):
       N       E                     dE             d eps       ncg     rms          rms(c)
DAV:   1     0.801377834529E+04    0.80138E+04   -0.14863E+05 13328   0.189E+03
DAV:   2     0.130178378883E+04   -0.67120E+04   -0.64470E+04 19192   0.104E+03
DAV:   3    -0.312218646794E+03   -0.16140E+04   -0.14936E+04 24528   0.544E+02
DAV:   4    -0.616645225330E+03   -0.30443E+03   -0.29434E+03 24640   0.284E+02
DAV:   5    -0.663362492413E+03   -0.46717E+02   -0.45119E+02 24640   0.125E+02
DAV:   6    -0.672903785716E+03   -0.95413E+01   -0.90811E+01 24640   0.676E+01    0.750E+01
DAV:   7    -0.477196561231E+03    0.19571E+03   -0.14303E+02 22416   0.912E+01    0.341E+01
DAV:   8    -0.476642403597E+03    0.55416E+00   -0.42431E+01 24032   0.362E+01    0.257E+01
DAV:   9    -0.474237091260E+03    0.24053E+01   -0.15098E+01 24144   0.204E+01    0.168E+01
DAV:  10    -0.473894286057E+03    0.34281E+00   -0.62695E+00 23408   0.138E+01    0.854E+00
DAV:  11    -0.474081925542E+03   -0.18764E+00   -0.97480E-01 24448   0.629E+00    0.247E+00
DAV:  12    -0.474072801103E+03    0.91244E-02   -0.29554E-01 23840   0.375E+00    0.164E+00
DAV:  13    -0.474083965538E+03   -0.11164E-01   -0.27158E-02 24000   0.125E+00    0.115E+00
DAV:  14    -0.474093669857E+03   -0.97043E-02   -0.27302E-02 21920   0.603E-01    0.595E-01
DAV:  15    -0.474094139713E+03   -0.46986E-03   -0.17856E-02 23048   0.804E-01    0.204E-01
DAV:  16    -0.474094047649E+03    0.92064E-04   -0.16693E-03 23344   0.267E-01    0.821E-02
DAV:  17    -0.474094159765E+03   -0.11212E-03   -0.30192E-04 20120   0.999E-02    0.520E-02
DAV:  18    -0.474094195423E+03   -0.35658E-04   -0.56475E-05 12968   0.751E-02    0.310E-02
DAV:  19    -0.474094199404E+03   -0.39811E-05   -0.41576E-05 12496   0.577E-02
   1 F= -.47409420E+03 E0= -.47409420E+03  d E =-.610456E-31  mag=    11.9996
  in kB      46.25150    46.39682    46.10163     0.00000     0.00000     0.04264
  external pressure =       46.25 kB  Pullay stress =        0.00 kB

KCrO2 at 5 GPa, as DFT relaxed it:
P63/mmc; a 3.013, b 3.013, c 11.658, α 90.0, β 90.0, γ 120.0
K 2d 0.333 0.667 0.750
Cr 2a 0.000 0.000 0.000
O 4f 0.333 0.667 0.413
K has 6 O at 2.58 Å; Cr has 6 O at 2.01 Å.

VASP's OSZICAR for KCrO2 at 5 GPa, and the stress from its OUTCAR, to which the script adds a correction for the finite basis (the Pulay stress):
       N       E                     dE             d eps       ncg     rms          rms(c)
DAV:   1     0.128671326522E+04    0.12867E+04   -0.37700E+04  5472   0.217E+03
DAV:   2     0.473865423891E+02   -0.12393E+04   -0.11886E+04  7136   0.101E+03
DAV:   3    -0.127831594788E+03   -0.17522E+03   -0.17136E+03  8944   0.360E+02
DAV:   4    -0.137582036366E+03   -0.97504E+01   -0.95717E+01  8432   0.880E+01
DAV:   5    -0.138337998418E+03   -0.75596E+00   -0.74679E+00  7888   0.198E+01
DAV:   6    -0.138456428093E+03   -0.11843E+00   -0.11824E+00  8112   0.525E+00    0.551E+01
DAV:   7    -0.887828770461E+02    0.49674E+02   -0.16114E+02  7680   0.123E+02    0.177E+01
DAV:   8    -0.899220015817E+02   -0.11391E+01   -0.68958E+00  7808   0.303E+01    0.140E+01
DAV:   9    -0.900289285490E+02   -0.10693E+00   -0.13018E+00  8240   0.111E+01    0.989E+00
DAV:  10    -0.899803750336E+02    0.48554E-01   -0.13478E+00  8320   0.156E+01    0.432E+00
DAV:  11    -0.900449130245E+02   -0.64538E-01   -0.11906E-01  7840   0.399E+00    0.132E+00
DAV:  12    -0.900347180660E+02    0.10195E-01   -0.52271E-02  8256   0.321E+00    0.702E-01
DAV:  13    -0.900367355677E+02   -0.20175E-02   -0.14140E-02  8000   0.155E+00    0.482E-01
DAV:  14    -0.900371648887E+02   -0.42932E-03   -0.15949E-03  8432   0.483E-01    0.217E-01
DAV:  15    -0.900373685106E+02   -0.20362E-03   -0.20820E-04  6624   0.176E-01    0.666E-02
DAV:  16    -0.900374133611E+02   -0.44850E-04   -0.91388E-05  8592   0.218E-01    0.226E-02
DAV:  17    -0.900374144048E+02   -0.10438E-05   -0.40240E-06  4736   0.579E-02
   1 F= -.90037414E+02 E0= -.90037414E+02  d E =-.136090E-23  mag=     6.0000
  in kB      40.18706    40.18706    40.75387     0.00000     0.00000     0.00000
  external pressure =       40.38 kB  Pullay stress =        0.00 kB

KBO2 at 5 GPa, as DFT relaxed it:
R-3c; a 12.537, b 12.537, c 6.590, α 90.0, β 90.0, γ 120.0
K 18e 0.333 0.107 0.417
B 18e 0.333 0.552 0.917
O 18e 0.110 0.000 0.250
O 18e 0.448 0.333 0.583
K has 7 O at 2.60–2.78 Å; B has 3 O at 1.31–1.41 Å.

VASP's OSZICAR for KBO2 at 5 GPa, and the stress from its OUTCAR, to which the script adds a correction for the finite basis (the Pulay stress):
       N       E                     dE             d eps       ncg     rms          rms(c)
DAV:   1    -0.221663679697E+03   -0.22166E+03   -0.47281E+00  3448   0.138E+01    0.307E+00
DAV:   2    -0.221531230029E+03    0.13245E+00   -0.43375E-01  4152   0.660E+00    0.112E+00
DAV:   3    -0.221534357408E+03   -0.31274E-02   -0.14251E-01  4208   0.165E+00    0.706E-01
DAV:   4    -0.221534909089E+03   -0.55168E-03   -0.16606E-02  4360   0.101E+00    0.340E-01
DAV:   5    -0.221534815288E+03    0.93801E-04   -0.29818E-03  3912   0.306E-01    0.158E-01
DAV:   6    -0.221534833894E+03   -0.18606E-04   -0.18747E-03  4352   0.229E-01    0.106E-01
DAV:   7    -0.221534768082E+03    0.65812E-04   -0.36584E-04  4120   0.135E-01    0.456E-02
DAV:   8    -0.221534776604E+03   -0.85221E-05   -0.55882E-05  3616   0.320E-02    0.109E-02
DAV:   9    -0.221534776445E+03    0.15941E-06   -0.36491E-06  1976   0.229E-02
   1 F= -.22153478E+03 E0= -.22153478E+03  d E =-.181886E-13
  in kB      48.99910    48.99910    48.04752    -0.00000    -0.00000    -0.00000
  external pressure =       48.68 kB  Pullay stress =        0.00 kB
